# More states and competing phases in DFT: Cs6SrCaEuHg2PbCl18

DFT here is VASP in r²SCAN+rVV10.

S2569, as DFT relaxed it:
P1; a 8.324, b 8.893, c 12.730, α 85.6, β 80.7, γ 89.9
Cs 0.089 0.115 0.860
Cs 0.586 0.117 0.857
Cs 0.428 0.505 0.507
Cs 0.928 0.503 0.508
Cs 0.006 0.823 0.187
Cs 0.505 0.820 0.189
Sr 0.927 0.012 0.509
Ca 0.430 0.010 0.510
Eu 0.591 0.640 0.842
Hg 0.267 0.324 0.178
Hg 0.751 0.322 0.179
Pb 0.087 0.627 0.853
Cl 0.779 0.104 0.078
Cl 0.472 0.180 0.324
Cl 0.230 0.535 0.286
Cl 0.360 0.428 0.785
Cl 0.286 0.104 0.078
Cl 0.043 0.448 0.035
Cl 0.850 0.423 0.786
Cl 0.810 0.783 0.964
Cl 0.311 0.783 0.963
Cl 0.688 0.835 0.429
Cl 0.542 0.454 0.039
Cl 0.404 0.825 0.692
Cl 0.206 0.831 0.438
Cl 0.169 0.188 0.586
Cl 0.650 0.195 0.582
Cl 0.978 0.186 0.312
Cl 0.856 0.810 0.695
Cl 0.734 0.533 0.286
Cs has 8 to 10 Cl at 3.44–4.01 Å; Sr has 6 Cl at 2.81–2.89 Å; Ca has 6 Cl at 2.69–2.77 Å; Eu has 7 Cl at 2.87–3.04 Å; Hg has 3 Cl at 2.39–2.87 Å; Pb has 5 Cl at 2.68–2.95 Å.

The relaxation of S2569 on the coarser k-mesh, printed by the script:
step   energy/eV  volume/Å³  force/(eV/Å)  pressure/GPa  cycles
   1  -546.97727    917.761        0.2643          0.49      28
   2  -546.97429    936.237        0.2646         0.012      19
   3  -547.01721    926.397         0.041         0.071      42
   4  -547.01816    927.117        0.0177         0.054      36

VASP's OSZICAR for S2569, on the final 3×3×2 k-mesh:
       N       E                     dE             d eps       ncg     rms          rms(c)
DAV:   1    -0.547027947735E+03   -0.54703E+03   -0.73218E-04  9012   0.424E-02    0.286E-02
DAV:   2    -0.547027953364E+03   -0.56289E-05   -0.86636E-05  7232   0.351E-02    0.199E-02
DAV:   3    -0.547027952220E+03    0.11441E-05   -0.17155E-05  6016   0.172E-02    0.126E-02
DAV:   4    -0.547027952604E+03   -0.38479E-06   -0.48086E-06  5752   0.131E-02    0.119E-02
DAV:   5    -0.547027952883E+03   -0.27900E-06   -0.26390E-06  5544   0.101E-02
   1 F= -.54702795E+03 E0= -.54702795E+03  d E =-.201750E-06  mag=     7.0000

S2346, as DFT relaxed it:
P3; a 7.760, b 7.760, c 18.576, α 90.0, β 90.0, γ 120.0
Cs 1c 0.667 0.333 0.889
Cs 1c 0.667 0.333 0.387
Cs 1a 0.000 0.000 0.559
Cs 1a 0.000 0.000 0.055
Cs 1b 0.333 0.667 0.221
Cs 1b 0.333 0.667 0.728
Sr 1c 0.667 0.333 0.139
Ca 1b 0.333 0.667 0.970
Eu 1b 0.333 0.667 0.469
Hg 1a 0.000 0.000 0.305
Hg 1a 0.000 0.000 0.813
Pb 1c 0.667 0.333 0.646
Cl 3d 0.453 0.455 0.556
Cl 3d 0.799 0.681 0.729
Cl 3d 0.792 0.117 0.225
Cl 3d 0.118 0.324 0.389
Cl 3d 0.125 0.793 0.890
Cl 3d 0.454 0.990 0.053
Cs has 9 or 12 Cl at 3.52–4.22 Å; Sr has 6 Cl at 2.82 Å; Ca has 6 Cl at 2.69–2.71 Å; Eu has 6 Cl at 2.76–2.77 Å; Hg has 6 Cl at 2.67–2.70 Å; Pb has 6 Cl at 2.81–2.84 Å.

The relaxation of S2346 on the coarser k-mesh, printed by the script:
step   energy/eV  volume/Å³  force/(eV/Å)  pressure/GPa  cycles
   1  -547.36643    956.582        0.3984         0.453      48
   2   -547.3752    975.829        0.4025        -0.072      18
   3  -547.44408    969.117        0.0466         0.116      43
   4  -547.44539     970.59        0.0112        -0.019      65
   5  -547.44526    968.851        0.0171         0.088      40

VASP's OSZICAR for S2346, on the final 4×4×2 k-mesh:
       N       E                     dE             d eps       ncg     rms          rms(c)
DAV:   1    -0.547457646076E+03   -0.54746E+03   -0.40713E-04  6600   0.324E-02    0.614E-02
DAV:   2    -0.547457637042E+03    0.90333E-05   -0.12193E-04  5368   0.327E-02    0.191E-02
DAV:   3    -0.547457637478E+03   -0.43611E-06   -0.11680E-05  4792   0.134E-02    0.155E-02
DAV:   4    -0.547457637845E+03   -0.36628E-06   -0.40371E-06  4640   0.111E-02    0.936E-03
DAV:   5    -0.547457637898E+03   -0.53442E-07   -0.31148E-06  4576   0.860E-03
   1 F= -.54745764E+03 E0= -.54745764E+03  d E =-.489259E-06  mag=     7.0000
